# Thermal expansion and heat capacity: Ca9Ge4Kr5O27, polymorph S5

The nominal charges in Ca9Ge4Kr5O27 are Ca +2, Ge +4, Kr +4 and O -2.

The phonons here are calculated in the learned interatomic potential that was used for the structure search.

## Polymorph S5

The structure (P1, 45 atoms) was taken from DFT and relaxed again in the learned potential, since phonons need a structure at rest in the forces that are used. Its volume went from 18.137 to 18.975 Å³ per atom, a change of 4.6%, and the furthest that an atom moved within the cell was 0.572 Å. The conventional cell is then a = 5.778, b = 8.298 and c = 18.507 Å, with α = 102.5°, β = 99.1° and γ = 91.4°.

The force constants come from moving each of the 45 atoms of the primitive cell by ±0.02 Å along three axes, in a supercell of 2115 atoms whose shortest repeat is 36.7 Å. On a mesh of 12×8×4 wave vectors, which avoids Γ, the frequencies reach 48.19 THz and average 9.45 THz. As interpolated, the lowest is imaginary, at 0.30i THz, and the 0.08% of the modes that are imaginary or under 0.1 THz are left out of every sum.

The softest interpolated modes were calculated again in supercells that hold their wave vectors, which are given in the conventional cell's reciprocal axes.

| q | Atoms in the supercell | Lowest mode as interpolated (THz) | Calculated directly (THz) |
| --- | --- | --- | --- |
| (1/2, 1/2, 1/2) | 90 | 0.32i | 0.27i |

The harmonic modes give the following.

| T (K) | Heat capacity at a fixed cell (J/(K mol of atoms)) | Vibrational entropy (J/(K mol of atoms)) |
| --- | --- | --- |
| 50 | 7.18 | 6.53 |
| 100 | 11.96 | 13.08 |
| 150 | 15.15 | 18.57 |
| 200 | 17.31 | 23.25 |
| 250 | 18.86 | 27.29 |
| 300 | 20.00 | 30.83 |
| 350 | 20.86 | 33.98 |
| 400 | 21.52 | 36.81 |
| 450 | 22.04 | 39.37 |
| 500 | 22.45 | 41.72 |
| 600 | 23.06 | 45.87 |
| 700 | 23.48 | 49.46 |
| 800 | 23.77 | 52.61 |
| 900 | 23.99 | 55.43 |
| 1000 | 24.15 | 57.96 |

As a test, six supercells were drawn from the harmonic phonons' own distribution of displacements, with zero-point motion. This is the rms force that the harmonic constants miss in them, as a share of the whole, at the first of 100, 300 and 600 K where it passes 40%. The test's supercell is smaller than the phonons', and has harmonic constants of its own. A large share need not shift an element's mean frequency much.

| T (K) | All atoms of S5 | O | Ca | Ge | Kr |
| --- | --- | --- | --- | --- | --- |
| 100 | 75% | 80% | 25% | 18% | 71% |

Polymorph S5's thermal expansion couldn't be calculated. To first order, warming to 300 K would strain it by 2.7% in the mean and 8.1% along one direction, and that theory is used only up to 1.7% and 3%. On the 12×8×4 mesh that gives the expansion, which can miss softer modes between its points, its lowest interpolated branch reaches 0.30i THz, and so soft a branch can make the strains from warming far too large. For these phonons DFT's structure of S5 was relaxed afresh in the learned potential, which changed it by 4.6% in volume and up to 0.57 Å in an atom's place. The phonons are those of the result, which can differ from the search's structure too. With the force constants interpolated between the supercell's own wave vectors, S5 has imaginary modes down to 0.32i THz, which are left out of any sum that meets them. At q = (1/2, 1/2, 1/2) in the conventional cell's reciprocal axes, interpolation gives 0.32i THz, and a supercell that holds that wave vector gives 0.27i THz. So the potential has a weak instability there, and values that hang on the lowest modes are unsure. The potential has no spins, so magnetic order, its heat capacity and its coupling to the lattice are left out. In S5 75% of the rms force at 100 K isn't harmonic, so its values at that temperature and above are rough. No separate long-range electric term is added to the phonons, so the splitting of longitudinal from transverse optical modes is missing at Γ and rough near it. Values above room temperature assume that the phase survives.


Relaxed in the learned potential, S5 has the same structure as S36, with no atom over 0.01 Å from its counterpart. So these values
  are that one structure's, and can't tell those polymorphs apart.